# More states and competing phases in DFT: AgB3PbF12

DFT here is VASP in r²SCAN+rVV10.

BF3, as DFT relaxed it:
P21/c; a 4.455, b 13.514, c 6.995, α 90.0, β 107.2, γ 90.0
B 4e 0.860 0.865 0.256
B 4e 0.502 0.116 0.259
F 4e 0.743 0.719 0.797
F 4e 0.075 0.634 0.663
F 4e 0.756 0.551 0.811
F 4e 0.718 0.149 0.418
F 4e 0.244 0.424 0.776
F 4e 0.549 0.376 0.582
B has 3 F at 1.31–1.32 Å.

The relaxation of BF3 on the coarser k-mesh, printed by the script:
step   energy/eV  volume/Å³  force/(eV/Å)  pressure/GPa  cycles
   1  -221.77797    465.177        0.0547        -0.901      10
   2  -221.82983    455.935        0.0611        -0.829      11
   3  -221.90386    441.245        0.0675        -0.653      11
   4  -221.95973    427.473        0.0671        -0.437      11
   5  -221.99646    414.614        0.0723        -0.186      10
   6  -222.00614    402.098         0.062         0.022      10
   7  -222.00142    398.191        0.0977         0.199       9
   8  -222.01118    402.522        0.1145        -0.099      10
   9  -222.01589    402.347        0.0408         0.044       9

VASP's OSZICAR for BF3, on the final 6×4×2 k-mesh:
       N       E                     dE             d eps       ncg     rms          rms(c)
DAV:   1    -0.222074504084E+03   -0.22207E+03   -0.49212E+00  9380   0.193E+01    0.171E+00
DAV:   2    -0.222017880171E+03    0.56624E-01   -0.21812E-01 11430   0.310E+00    0.883E-01
DAV:   3    -0.222019754282E+03   -0.18741E-02   -0.70711E-02 11160   0.121E+00    0.404E-01
DAV:   4    -0.222020445304E+03   -0.69102E-03   -0.82726E-03 11480   0.814E-01    0.137E-01
DAV:   5    -0.222020448416E+03   -0.31115E-05   -0.10831E-03 11110   0.197E-01    0.331E-02
DAV:   6    -0.222020482331E+03   -0.33915E-04   -0.13715E-04 12420   0.714E-02    0.112E-02
DAV:   7    -0.222020485256E+03   -0.29247E-05   -0.31671E-06  5710   0.195E-02
   1 F= -.22202049E+03 E0= -.22202049E+03  d E =-.542244E-25

Ag, as DFT relaxed it:
Fm-3m; a 4.077, b 4.077, c 4.077, α 90.0, β 90.0, γ 90.0
Ag 4a 0.000 0.000 0.000
Ag has 12 neighbours at 2.88 Å.

The relaxation of Ag on the coarser k-mesh, printed by the script:
step  energy/eV  volume/Å³  force/(eV/Å)  pressure/GPa  cycles
   1  -18.77805     17.445             0        -3.073       8
   2  -18.78303     16.865             0         0.526      11
   3  -18.78316     16.947             0        -0.042      11

VASP's OSZICAR for Ag, on the final 14×14×14 k-mesh:
       N       E                     dE             d eps       ncg     rms          rms(c)
DAV:   1    -0.187787580896E+02   -0.18779E+02   -0.31800E-01  8416   0.785E+00    0.956E-01
DAV:   2    -0.187648944422E+02    0.13864E-01   -0.16032E-02  7904   0.272E+00    0.458E-01
DAV:   3    -0.187645590341E+02    0.33541E-03   -0.11151E-03  6632   0.341E-01    0.224E-01
DAV:   4    -0.187640733565E+02    0.48568E-03   -0.45088E-04  7256   0.281E-01    0.179E-02
DAV:   5    -0.187640850749E+02   -0.11718E-04   -0.10723E-05  6832   0.247E-02    0.825E-03
DAV:   6    -0.187640863465E+02   -0.12716E-05   -0.80776E-07  6624   0.837E-03    0.156E-03
DAV:   7    -0.187640861744E+02    0.17216E-06   -0.16396E-07  5536   0.361E-03
   1 F= -.18764086E+02 E0= -.18763301E+02  d E =-.157020E-02
